# Phonons of Xe in DFT: BeXe5Cl12

Calculated with VASP (r²SCAN+rVV10) and phonopy.

## The displacements

| Run | Atom | Displacement (Å) | Energy above the undisplaced cell (meV) | Restoring force over displacement (eV/Å²) | Electronic steps |
| --- | --- | --- | --- | --- | --- |
| 1 | Xe 1 | 0.0115 0.0115 0.0115 | 0.12 | 0.573 | 9 |
| 2 | Xe 1 | −0.0115 −0.0115 −0.0115 | 0.12 | 0.572 | 9 |

## The run that the report quotes

```
DAV:   3    -0.374686991066E+03   -0.60839E-03   -0.19540E-02   176   0.391E-01    0.857E-02
DAV:   4    -0.374686851899E+03    0.13917E-03   -0.98436E-04   192   0.809E-02    0.700E-02
DAV:   5    -0.374686926682E+03   -0.74784E-04   -0.53055E-05   192   0.304E-02    0.118E-02
DAV:   6    -0.374686926097E+03    0.58511E-06   -0.64267E-07   128   0.304E-03    0.640E-03
DAV:   7    -0.374686919986E+03    0.61112E-05   -0.71497E-07   128   0.440E-03    0.453E-04
DAV:   8    -0.374686919376E+03    0.61017E-06   -0.66615E-08   128   0.130E-03    0.227E-04
DAV:   9    -0.374686919840E+03   -0.46463E-06   -0.93142E-09   128   0.411E-04
   1 F= -.37468692E+03 E0= -.37468692E+03  d E =-.808572E-15
```

```
  FREE ENERGIE OF THE ION-ELECTRON SYSTEM (eV)
  ---------------------------------------------------
  free  energy   TOTEN  =      -374.68691984 eV

  energy  without entropy=     -374.68691984  energy(sigma->0) =     -374.68691984
 POSITION                                       TOTAL-FORCE (eV/Angst)
 -----------------------------------------------------------------------------------
      3.07692      3.07692      3.07692        -0.006620     -0.006620     -0.006620
      3.06538      6.13075      6.13075         0.000057      0.001609      0.001609
     -3.06538      3.06538      3.06538        -0.000040      0.000088      0.000088
     -3.06538      6.13075      6.13075         0.000095      0.001518      0.001518
      6.13075      3.06538      6.13075         0.001609      0.000057      0.001609
      0.00000      0.00000      3.06538         0.001518      0.001518      0.000095
      0.00000      3.06538      6.13075        -0.000009      0.000077     -0.000030
      0.00000      6.13075      9.19613        -0.000030     -0.000009      0.000077
      3.06538     -3.06538      3.06538         0.000088     -0.000040      0.000088
      3.06538      0.00000      6.13075         0.000077     -0.000009     -0.000030
      3.06538      3.06538      9.19613         0.000088      0.000088     -0.000040
      3.06538      6.13075     12.26151         0.000077     -0.000030     -0.000009
      6.13075     -3.06538      6.13075         0.001518      0.000095      0.001518
      6.13075      0.00000      9.19613        -0.000009     -0.000030      0.000077
      6.13075      3.06538     12.26151        -0.000030      0.000077     -0.000009
      0.00000      0.00000      9.19613         0.001609      0.001609      0.000057
 -----------------------------------------------------------------------------------
    total drift:                               -0.000911     -0.000911     -0.000911
```

## Frequencies at the wave vectors that the supercell holds, in THz

(−0.250, −0.250, 0.500): 0.72 0.98 1.19

(0.000, 0.500, 0.500): 0.97 0.97 1.36

Further known sources of error: the cutoff or the Fourier grid.
